# Band alignment by G₀W₀ for SrSeO3: Ba3Sr2PbSe6O18

Its self-consistent runs, the preliminary ones and those for corrections included. Energies and band edges depend on the cutoff and k-points, and different programs and functionals share no zero. A gap that is reported also takes in k-points off these meshes
| Program | Functional | Cutoff (eV) | Cell | Å³/atom | k-points | Energy (eV) | Band edges on its mesh (eV) | Pressure (GPa) | Largest force (eV/Å) |
| --- | --- | --- | --- | --- | --- | --- | --- | --- | --- |
| Our DFT code | r2scan+rvv10 | 500 | Sr2Se2O6 | 15.012 | 22 | −21475.79817 | 6.5427 10.8483 | −0.401 | 0.1344 |
| Our DFT code | r2scan+rvv10 | 500 | Sr2Se2O6 | 15.012 | 84 | −21475.79797 | 6.6006 10.8364 | −0.400 | 0.1346 |
| Our DFT code | r2scan+rvv10 | 500 | Sr2Se2O6 | 15.012 | 22 | −21475.79817 | 6.5427 10.8483 |  |  |
| Our DFT code | r2scan+rvv10 | 500 | O18Se6Sr6 | 26.322 | 6 | −64425.95500 | 1.3235 5.5133 | −0.332 | 0.0130 |
| Our DFT code | r2scan+rvv10 | 500 | O18Se6Sr6 | 26.322 | 9 | −64425.95638 | 1.3127 5.5225 | −0.333 | 0.0135 |
| Our DFT code | r2scan+rvv10 | 500 | Sr2Se2O6 | 15.012 | 33 | −21475.79814 | 6.5668 10.8824 | −0.401 | 0.1345 |
| Our DFT code | r2scan+rvv10 | 500 | O24Se8Sr8 | 31.439 | 5 | −85900.52695 | −0.0448 4.2023 | −0.382 | 0.0074 |
| Our DFT code | r2scan+rvv10 | 500 | O24Se8Sr8 | 31.439 | 5 | −85900.52009 | −0.0446 4.2026 | −0.380 | 0.0073 |
| Our DFT code | r2scan+rvv10 | 500 | Sr2Se2O6 | 15.012 | 37 | −21475.79796 | 6.6234 10.8133 | −0.400 | 0.1347 |
| Our DFT code | r2scan+rvv10 | 500 | Se6O18Sr6 | 32.867 | 4 | −64424.81949 | −0.2677 3.9720 | −0.109 | 0.0108 |
| Our DFT code | r2scan+rvv10 | 500 | Se6O18Sr6 | 32.867 | 6 | −64424.81684 | −0.2775 3.9369 | −0.108 | 0.0110 |
| Our DFT code | r2scan+rvv10 | 500 | Sr2Se2O6 | 15.012 | 30 | −21475.79787 | 6.6320 10.7890 | −0.400 | 0.1348 |
| Our DFT code | r2scan+rvv10 | 500 | O24Se8Sr8 | 37.361 | 4 | −85899.06021 | −0.8340 3.6706 | −0.252 | 0.0113 |
| Our DFT code | r2scan+rvv10 | 500 | O24Se8Sr8 | 37.361 | 5 | −85899.05396 | −0.8336 3.6665 | −0.251 | 0.0112 |
| Our DFT code | r2scan+rvv10 | 500 | Sr2Se2O6 | 15.012 | 46 | −21475.79798 | 6.5782 10.8491 | −0.400 | 0.1347 |
| Our DFT code | r2scan+rvv10 | 500 | O24Se8Sr8 | 23.494 | 6 | −85901.74902 | 2.1825 6.3561 | −0.336 | 0.1317 |
| Our DFT code | r2scan+rvv10 | 500 | O24Se8Sr8 | 23.494 | 9 | −85901.75273 | 2.1721 6.3665 | −0.337 | 0.1283 |
| Our DFT code | r2scan+rvv10 | 500 | Sr2Se2O6 | 15.012 | 20 | −21475.79794 | 6.6235 10.8133 | −0.400 | 0.1347 |
| VASP | r2scan+rvv10 | 600 | Sr2Se2O6 | 15.012 | 22 | −123.12715 |  | 0.005 | 0.0169 |
